# A search for the full decomposition for S7: SrSn3PbTe9

Its self-consistent runs, the preliminary ones and those for corrections included. Energies and band edges depend on the cutoff and k-points, and different programs and functionals share no zero
| Program | Functional | Cutoff (eV) | Cell | Å³/atom | k-points | Energy (eV) | Pressure (GPa) | Largest force (eV/Å) |
| --- | --- | --- | --- | --- | --- | --- | --- | --- |
| VASP | r2scan+rvv10 (spin) | 500 | Sn5Te7 | 32.550 | 5 | −301.05862 |  | 0.2326 |
| VASP | r2scan+rvv10 | 600 | Sn5Te7 | 31.373 | 5 | −301.19596 | 0.076 | 0.0212 |
| VASP | r2scan+rvv10 | 600 | Sn5Te7 | 31.373 | 16 | −301.09207 | 0.128 | 0.0827 |
| VASP | r2scan+rvv10 | 600 | Sn5Te7 | 31.373 | 24 | −301.08812 | 0.172 | 0.0867 |
| VASP | r2scan+rvv10 | 600 | Sn5Te7 | 32.011 | 24 | −301.17695 | −0.008 | 0.0030 |
| VASP | r2scan+rvv10 (spin) | 500 | Sr1Te1 | 37.792 | 8 | −48.85987 |  | 0.0000 |
| VASP | r2scan+rvv10 | 600 | Sr1Te1 | 37.225 | 8 | −48.86227 | −0.003 | 0.0000 |
| VASP | r2scan+rvv10 | 600 | Sr1Te1 | 37.225 | 20 | −48.87360 | −0.071 | 0.0000 |
| VASP | r2scan+rvv10 (spin) | 500 | Sn1Te5Pb4 | 34.786 | 4 | −377.39932 |  | 0.1101 |
| VASP | r2scan+rvv10 | 600 | Sn1Te5Pb4 | 33.585 | 4 | −377.48116 | −0.010 | 0.0070 |
| VASP | r2scan+rvv10 | 600 | Sn1Te5Pb4 | 33.585 | 14 | −377.29503 | 0.330 | 0.0281 |
| VASP | r2scan+rvv10 (spin) | 500 | Te1Pb1 | 34.995 | 8 | −81.78217 |  | 0.0000 |
| VASP | r2scan+rvv10 | 600 | Te1Pb1 | 34.299 | 8 | −81.78840 | 0.060 | 0.0000 |
| VASP | r2scan+rvv10 | 600 | Te1Pb1 | 34.299 | 20 | −81.79851 | 0.003 | 0.0000 |
| VASP | r2scan+rvv10 (spin) | 500 | Sn3Te4 | 33.362 | 5 | −175.69430 |  | 0.2524 |
| VASP | r2scan+rvv10 | 600 | Sn3Te4 | 31.983 | 8 | −175.70281 | −0.030 | 0.0099 |
| VASP | r2scan+rvv10 | 600 | Sn3Te4 | 31.983 | 30 | −175.67772 | 0.106 | 0.1061 |
| VASP | r2scan+rvv10 (spin) | 500 | Sr2Sn4 | 33.769 | 8 | −139.93556 |  | 0.0928 |
| VASP | r2scan+rvv10 | 600 | Sr2Sn4 | 33.536 | 8 | −139.97080 | 0.018 | 0.0029 |
| VASP | r2scan+rvv10 | 600 | Sr2Sn4 | 33.536 | 16 | −140.06565 | −0.203 | 0.0698 |
| VASP | r2scan+rvv10 | 600 | Sr2Sn4 | 33.407 | 16 | −140.08155 | −0.018 | 0.0114 |
